# Searches of neighbouring compositions: Sr2Eu2MnMo12Pb7O36

DFT here is VASP in r²SCAN+rVV10. “The potential” is a learned interatomic potential.

SrMo3Pb2O9, as DFT relaxed it:
I4/mcm; a 5.629, b 5.629, c 23.989, α 90.0, β 90.0, γ 90.0
Sr 4b 0.500 0.000 0.250
Mo 8f 0.000 0.000 0.169
Mo 4c 0.500 0.500 0.500
Pb 8g 0.500 0.000 0.419
O 16l 0.253 0.247 0.170
O 4a 0.500 0.500 0.250
O 8f 0.500 0.500 0.415
O 8h 0.686 0.814 0.500
Sr has 12 O at 2.74–2.81 Å; Mo has 6 O at 1.95–2.05 Å; Pb has 8 O at 2.44–2.91 Å (uncounted ones from 2.95).

The relaxation of SrMo3Pb2O9 on the coarser k-mesh, printed by the script:
step   energy/eV  volume/Å³  force/(eV/Å)  pressure/GPa  cycles
   1  -587.03488    375.457        0.2533         2.212       5
   2  -587.16204    377.525        0.1672         1.071      17
   3  -587.17828    380.208         0.072        -0.253      13
   4  -587.18236    380.195        0.0423        -0.259      15
   5  -587.18407    379.636        0.0502         0.041      15
   6  -587.18439     379.66        0.0069         0.132      16
   7  -587.15442     379.66        0.1732        -0.012      27
   8  -586.46665    380.427        2.2667         2.359      15
   9  -587.16423    379.977         0.042        -0.063      13
  10  -587.16583    380.042        0.0264        -0.019      12

VASP's OSZICAR for SrMo3Pb2O9, on the final 6×6×3 k-mesh:
       N       E                     dE             d eps       ncg     rms          rms(c)
DAV:   1     0.696921957813E+04    0.69692E+04   -0.13098E+05 21180   0.262E+03
DAV:   2     0.126039687468E+04   -0.57088E+04   -0.52839E+04 19296   0.120E+03
DAV:   3    -0.369331387197E+03   -0.16297E+04   -0.14929E+04 22408   0.602E+02
DAV:   4    -0.727166945996E+03   -0.35784E+03   -0.34418E+03 29608   0.327E+02
DAV:   5    -0.758330412922E+03   -0.31163E+02   -0.29630E+02 31512   0.962E+01
DAV:   6    -0.761180748790E+03   -0.28503E+01   -0.26705E+01 32864   0.256E+01    0.484E+01
DAV:   7    -0.598080176954E+03    0.16310E+03   -0.64304E+01 29216   0.509E+01    0.276E+01
DAV:   8    -0.589974899814E+03    0.81053E+01   -0.60052E+01 31184   0.265E+01    0.195E+01
DAV:   9    -0.585593393053E+03    0.43815E+01   -0.25164E+01 30464   0.194E+01    0.130E+01
DAV:  10    -0.586409710801E+03   -0.81632E+00   -0.28526E+00 27850   0.881E+00    0.115E+01
DAV:  11    -0.586624115206E+03   -0.21440E+00   -0.78997E-01 28816   0.366E+00    0.826E+00
DAV:  12    -0.586925851281E+03   -0.30174E+00   -0.22024E+00 27202   0.701E+00    0.269E+00
DAV:  13    -0.587059766494E+03   -0.13392E+00   -0.27407E-01 29248   0.240E+00    0.215E+00
DAV:  14    -0.587122744450E+03   -0.62978E-01   -0.76620E-02 28732   0.125E+00    0.156E+00
DAV:  15    -0.587164629755E+03   -0.41885E-01   -0.11602E-01 27680   0.131E+00    0.672E-01
DAV:  16    -0.587170586509E+03   -0.59568E-02   -0.18846E-02 28480   0.676E-01    0.544E-01
DAV:  17    -0.587176608472E+03   -0.60220E-02   -0.42207E-03 29656   0.310E-01    0.457E-01
DAV:  18    -0.587181739953E+03   -0.51315E-02   -0.82044E-03 29624   0.425E-01    0.252E-01
DAV:  19    -0.587184420005E+03   -0.26801E-02   -0.51101E-03 29944   0.267E-01    0.177E-01
DAV:  20    -0.587185848693E+03   -0.14287E-02   -0.24689E-03 26768   0.162E-01    0.120E-01
DAV:  21    -0.587186507786E+03   -0.65909E-03   -0.20775E-03 26840   0.135E-01    0.660E-02
DAV:  22    -0.587186739385E+03   -0.23160E-03   -0.69540E-04 27632   0.871E-02    0.368E-02
DAV:  23    -0.587186778905E+03   -0.39520E-04   -0.10231E-04 24008   0.408E-02    0.205E-02
DAV:  24    -0.587186787174E+03   -0.82686E-05   -0.15744E-05 14040   0.283E-02
   1 F= -.58718679E+03 E0= -.58716580E+03  d E =-.419788E-01  mag=     4.4257

SrMo2PbO6, as DFT relaxed it:
Pnma; a 11.263, b 7.680, c 5.805, α 90.0, β 90.0, γ 90.0
Sr 4c 0.356 0.750 0.015
Mo 8d 0.109 0.501 0.014
Pb 4c 0.148 0.750 0.502
O 8d 0.991 0.531 0.266
O 8d 0.258 0.474 0.783
O 4c 0.124 0.750 0.977
O 4c 0.376 0.750 0.562
Sr has 8 O at 2.60–2.74 Å; Mo has 6 O at 1.93–2.17 Å; Pb has 6 O at 2.39–2.80 Å; Mo–Mo contacts of 2.47 Å.

The relaxation of SrMo2PbO6 on the coarser k-mesh, printed by the script:
step   energy/eV  volume/Å³  force/(eV/Å)  pressure/GPa  cycles
   1  -741.25102     498.68        0.9473         1.567       8
   2  -741.36577    501.631         0.623         0.479      11
   3  -741.40882    503.238          0.09        -0.104      11
   4  -741.40578     503.07        0.1428        -0.071      18
   5  -741.41033     502.96         0.013         0.003      16
   6   -741.0218     502.96        0.4688         0.145       8
   7  -741.08653    503.185        0.2162        -0.266      12
   8  -741.10125     501.94        0.2903        -0.131      11
   9  -741.11552    502.003        0.0759        -0.016      13
  10  -741.11555    502.204        0.0975         0.052      17
  11  -741.11758    502.185        0.0109          0.06      18

VASP's OSZICAR for SrMo2PbO6, on the final 4×3×2 k-mesh:
       N       E                     dE             d eps       ncg     rms          rms(c)
DAV:   1    -0.741223735316E+03   -0.74122E+03   -0.89128E+00  7988   0.170E+01    0.179E+01
DAV:   2    -0.741118805179E+03    0.10493E+00   -0.99767E-01  8856   0.694E+00    0.109E+01
DAV:   3    -0.741125003009E+03   -0.61978E-02   -0.19349E-01  9954   0.252E+00    0.740E-01
DAV:   4    -0.741119080603E+03    0.59224E-02   -0.35309E-02 10096   0.115E+00    0.386E-01
DAV:   5    -0.741119495567E+03   -0.41496E-03   -0.46012E-03 10148   0.382E-01    0.371E-01
DAV:   6    -0.741119617828E+03   -0.12226E-03   -0.78717E-04 10096   0.127E-01    0.634E-02
DAV:   7    -0.741119605244E+03    0.12583E-04   -0.13877E-04  7206   0.862E-02    0.346E-02
DAV:   8    -0.741119608852E+03   -0.36077E-05   -0.22770E-05  4608   0.302E-02
   1 F= -.74111961E+03 E0= -.74111754E+03  d E =-.413245E-02

The lowest states of the two searches for SrMo2PbO6, in the potential:
group  atoms  Å³/atom  meV/atom
Pnma      40    12.47       0.0
Pma2      20    12.52       3.7
Pma2      20    12.52       3.7
P21       60    12.49       5.2
Pmna      40    12.43       5.4
Pmna      40    12.43       5.4
Pm        40    12.43       5.9
Cm        10    12.53       6.6
Cm        10    12.53       6.6
Pm        40    12.43       6.6
Pm        40    12.42       6.8
Pmn21     20    12.52       7.5

The lowest of them:
Pnma; a 11.200, b 7.662, c 5.811, α 90.0, β 90.0, γ 90.0
Sr 4c 0.357 0.750 0.012
Mo 8d 0.109 0.501 0.013
Pb 4c 0.149 0.750 0.495
O 8d 0.991 0.534 0.265
O 8d 0.258 0.471 0.783
O 4c 0.125 0.750 0.971
O 4c 0.374 0.750 0.567
Sr has 8 O at 2.58–2.75 Å; Mo has 6 O at 1.93–2.17 Å; Pb has 6 O at 2.34–2.78 Å; Mo–Mo contacts of 2.46 Å.

The lowest states of the two searches for SrMo3Pb2O9, in the potential:
group   atoms  Å³/atom  meV/atom
I4/mcm     30    12.52       0.0
I4/mcm     30    12.52       0.0
P-1        30    12.51       1.0
C2         60    12.51       1.3
P-1        60    12.51       1.4
P1         60    12.51       1.4
P21/c      60    12.51       1.5
P1         60    12.52       1.7
Imma       30    12.51       1.7
C2/c       30    12.51       1.7
C2/m       30    12.51       1.7
P-1        60    12.51       1.7

The lowest of them:
I4/mcm; a 5.605, b 5.605, c 23.906, α 90.0, β 90.0, γ 90.0
Sr 4b 0.500 0.000 0.250
Mo 8f 0.000 0.000 0.168
Mo 4c 0.500 0.500 0.500
Pb 8g 0.500 0.000 0.418
O 16l 0.254 0.246 0.169
O 4a 0.500 0.500 0.250
O 8f 0.500 0.500 0.416
O 8h 0.703 0.797 0.500
Sr has 12 O at 2.75–2.80 Å; Mo has 6 O at 1.97–2.02 Å; Pb has 10 O at 2.54–2.89 Å.

The lowest states of the two searches for Sr2Mo3PbO9, in the potential:
group   atoms  Å³/atom  meV/atom
P21/c      60    12.45       0.0
I4/mcm     60    12.46       0.0
Fmmm       30    12.45       1.0
Fmmm       30    12.45       1.0
P1         60    12.45       1.1
P1         60    12.45       1.1
P1         60    12.45       1.1
P-3        30    12.45       1.2
P1         60    12.45       1.3
P-1        60    12.45       1.4
P1         60    12.45       1.6
P1         60    12.45       1.6

The lowest of them:
P21/c; a 23.820, b 5.604, c 5.598, α 90.0, β 90.1, γ 90.0
Sr 4e 0.250 0.500 0.002
Sr 4e 0.083 0.500 0.001
Mo 2a 0.000 0.500 0.500
Mo 4e 0.332 0.999 0.002
Mo 4e 0.166 0.000 0.001
Mo 2b 0.500 0.000 0.000
Pb 4e 0.582 0.503 0.997
O 4e 0.163 0.752 0.253
O 4e 0.997 0.250 0.750
O 4e 0.332 0.747 0.249
O 4e 0.248 0.984 0.002
O 4e 0.083 0.017 0.001
O 4e 0.502 0.201 0.700
O 4e 0.584 0.985 0.999
O 4e 0.168 0.248 0.750
O 4e 0.327 0.253 0.755
Sr has 12 O at 2.69–2.90 Å; Mo has 6 O at 1.97–2.02 Å; Pb has 10 O at 2.50–2.93 Å.
